# Local structure and the atoms' vibrations: NaB4SbF16, polymorph S870

The nominal charges in NaB4SbF16 are Na +1, B +3, Sb +3 and F -1.

Local structure and the atoms' vibrations of polymorph S870: near contacts, from the learned potential's harmonic phonons
| Pair | Contacts in the primitive cell | Mean length (Å) | Static variance (Å²) | Thermal σ² at 20 K (Å²) | At 300 K | Range of lengths (Å) | Range of σ² at 300 K |
| --- | --- | --- | --- | --- | --- | --- | --- |
| B–F | 13 | 1.336 | 0.0016 | 0.0020 | 0.0020 | 1.301 to 1.398 | 0.0018 to 0.0025 |
| Na–F | 8 | 2.405 | 0.0052 | 0.0089 | 0.0294 | 2.283 to 2.498 | 0.0167 to 0.0471 |
| Sb–F | 3 | 1.919 | 0.0003 | 0.0018 | 0.0022 | 1.904 to 1.944 | 0.0020 to 0.0026 |

The atoms' vibrations in S870, where β is the reduced partition function ratio for a nominal isotope one unit heavier than the element's mean mass
| Element | Kinetic energy at 300 K (meV) | Mean force constant (N/m) | 1000 ln β per mass unit at 300 K | At 600 K |
| --- | --- | --- | --- | --- |
| B | 95.27 | 737 | 185.05 | 60.81 |
| F | 51.70 | 249 | 24.99 | 7.36 |
| Na | 41.14 | 44 | 3.81 | 0.97 |
| Sb | 42.51 | 399 | 1.18 | 0.32 |

Limits and warnings
The motion is harmonic, so the peaks are symmetric. These values have no error bar of their own.
For these phonons DFT's structure of S870 was relaxed afresh in the learned potential, which changed it by 5.3% in volume and up to 0.14 Å in an atom's place. The phonons are those of the result, which can differ from the search's structure too.
With the force constants interpolated between the supercell's own wave vectors, S870 has imaginary modes down to 0.65i THz, which are left out of any sum that meets them. At q = (−1/2, 0, −1/2) in the conventional cell's reciprocal axes, interpolation gives 0.42i THz, and a supercell that holds that wave vector gives 0.41i THz. So the structure may distort when cold, and values that hang on the lowest modes are unsure.
In S870 43% of the rms force at 100 K isn't harmonic, so its values at that temperature and above are rough.
No separate long-range electric term is added to the phonons, so the splitting of longitudinal from transverse optical modes is missing at Γ and rough near it.
Neutrons are strongly absorbed by natural B, and that absorption is left out.

Wall time and hardware
The phonons, the pair distributions and the neutron spectra together, in the learned potential, for S870 (22 atoms in the cell): 35 s on one H100 and 20 CPU cores, both shared with up to five other calculations.
